# A search for the first reaction for F1-1: Ba3Sr2PbSe6O18

Its self-consistent runs, the preliminary ones and those for corrections included. Energies and band edges depend on the cutoff and k-points, and different programs and functionals share no zero
| Program | Functional | Cutoff (eV) | Cell | Å³/atom | k-points | Energy (eV) | Pressure (GPa) | Largest force (eV/Å) |
| --- | --- | --- | --- | --- | --- | --- | --- | --- |
| VASP | r2scan+rvv10 (spin) | 500 | Ba2Se2O6 | 17.486 | 12 | −138.80840 |  | 0.0664 |
| VASP | r2scan+rvv10 | 600 | Ba2Se2O6 | 17.115 | 11 | −138.82769 | 0.032 | 0.0084 |
| VASP | r2scan+rvv10 | 600 | Ba2Se2O6 | 17.115 | 42 | −138.82790 | 0.006 | 0.0078 |
| VASP | r2scan+rvv10 (spin) | 500 | Pb2Se2O6 | 15.970 | 14 | −185.67066 |  | 0.1150 |
| VASP | r2scan+rvv10 | 600 | Pb2Se2O6 | 15.567 | 11 | −185.69575 | 0.042 | 0.0100 |
| VASP | r2scan+rvv10 | 600 | Pb2Se2O6 | 15.567 | 48 | −185.69539 | 0.017 | 0.0103 |
| VASP | r2scan+rvv10 (spin) | 500 | Sr2Se2O6 | 15.346 | 14 | −123.10687 |  | 0.1273 |
| VASP | r2scan+rvv10 | 600 | Sr2Se2O6 | 15.009 | 11 | −123.12702 | −0.009 | 0.0089 |
| VASP | r2scan+rvv10 | 600 | Sr2Se2O6 | 15.009 | 48 | −123.12686 | −0.021 | 0.0090 |
| VASP | r2scan+rvv10 (spin) | 500 | Se8O18 | 13.117 | 6 | −231.99294 |  | 0.2208 |
| VASP | r2scan+rvv10 | 600 | Se8O18 | 12.328 | 6 | −232.18132 | −0.004 | 0.0160 |
| VASP | r2scan+rvv10 | 600 | Se8O18 | 12.328 | 15 | −232.18099 | −0.011 | 0.0160 |
| VASP | r2scan+rvv10 (spin) | 500 | Se8O16 | 15.414 | 7 | −223.52324 |  | 0.1769 |
| VASP | r2scan+rvv10 | 600 | Se8O16 | 14.462 | 5 | −223.63395 | 0.028 | 0.0123 |
| VASP | r2scan+rvv10 | 600 | Se8O16 | 14.462 | 12 | −223.63981 | 0.015 | 0.0177 |
| VASP | r2scan+rvv10 (spin) | 500 | Se8O16 | 15.807 | 9 | −223.33287 |  | 0.3603 |
| VASP | r2scan+rvv10 | 600 | Se8O16 | 14.481 | 6 | −223.62556 | −0.017 | 0.0227 |
| VASP | r2scan+rvv10 | 600 | Se8O16 | 14.481 | 16 | −223.63951 | −0.025 | 0.0261 |
| VASP | r2scan+rvv10 (spin) | 500 | Se4O8 | 15.164 | 10 | −111.67901 |  | 0.2497 |
| VASP | r2scan+rvv10 | 600 | Se4O8 | 13.922 | 8 | −111.76552 | −0.002 | 0.0061 |
| VASP | r2scan+rvv10 | 600 | Se4O8 | 13.926 | 10 | −111.76544 | 0.024 | 0.0018 |
| VASP | r2scan+rvv10 | 600 | Se4O8 | 13.926 | 30 | −111.77027 | −0.013 | 0.0024 |
| VASP | r2scan+rvv10 (spin) | 500 | Ba4Se8O20 | 16.531 | 6 | −390.52803 |  | 0.1990 |
| VASP | r2scan+rvv10 | 600 | Ba4Se8O20 | 15.997 | 4 | −390.63731 | −0.011 | 0.0167 |
| VASP | r2scan+rvv10 | 600 | Ba4Se8O20 | 15.997 | 17 | −390.63893 | −0.028 | 0.0172 |
| VASP | r2scan+rvv10 (spin) | 500 | Pb8Se8O24 | 16.128 | 5 | −742.68231 |  | 0.1738 |
| VASP | r2scan+rvv10 | 600 | Pb8Se8O24 | 15.611 | 4 | −742.81298 | 0.017 | 0.0265 |
| VASP | r2scan+rvv10 | 600 | Pb8Se8O24 | 15.611 | 14 | −742.81480 | −0.012 | 0.0277 |
| VASP | r2scan+rvv10 (spin) | 500 | Sr4Se8O20 | 16.312 | 7 | −358.86251 |  | 0.1989 |
| VASP | r2scan+rvv10 | 600 | Sr4Se8O20 | 15.555 | 6 | −359.01330 | 0.014 | 0.0342 |
| VASP | r2scan+rvv10 | 600 | Sr4Se8O20 | 15.555 | 31 | −359.01295 | 0.009 | 0.0343 |
| VASP | r2scan+rvv10 (spin) | 500 | Sr4Se4O12 | 15.347 | 8 | −246.23506 |  | 0.1418 |
| VASP | r2scan+rvv10 | 600 | Sr4Se4O12 | 15.021 | 6 | −246.24660 | −0.024 | 0.0101 |
| VASP | r2scan+rvv10 | 600 | Sr4Se4O12 | 15.021 | 22 | −246.25183 | −0.007 | 0.0173 |
